# Powder patterns and thermal motion: KAsPo3, polymorph S10

DFT here is VASP in r²SCAN+rVV10.

The nominal charges in KAsPo3 are K +1, As +5 and Po -2.

Conventional cell of polymorph S10 in DFT, without thermal expansion
| Space group | a (Å) | b | c | α (°) | β | γ |
| --- | --- | --- | --- | --- | --- | --- |
| P1 | 6.558 | 12.908 | 13.333 | 94.6 | 94.2 | 98.6 |

Its highest X-ray peaks from 2θ = 3.1° to 70°, simulated for a wavelength of 1.5406 Å and lines 0.12° wide, each given by the reflection that adds the most at its top
| h k l | d (Å) | 2θ (°) | Peak's height (highest = 100) |
| --- | --- | --- | --- |
| 0 1 −2 | 6.107 | 14.49 | 31 |
| 0 0 3 | 4.413 | 20.10 | 100 |
| 2 0 −1 | 3.202 | 27.84 | 59 |
| 0 4 1 | 3.027 | 29.49 | 85 |
| 0 4 −2 | 2.973 | 30.03 | 65 |
| 1 0 4 | 2.848 | 31.38 | 28 |

Limits and warnings
Texture, absorption, anomalous scattering and diffuse scattering are left out.
The peaks' angles have no error bar, since PET-MAD's relaxed structure is too far from DFT's for their lines to be compared.
No thermal factors or expansion could be calculated for S10, since too many of its interpolated phonons in PET-MAD are imaginary.
No neutron scattering length is tabulated for Po in pymatgen, so there is no neutron pattern.

Potential
The potential here is PET-MAD (pet-mad-s v1.6.0), an open one that learned r²SCAN and covers these elements. It has no spin–orbit coupling, and no bar covers that. Po is given a mass of 208.98, and the heat and damage of radioactive decay are left out.
